# Thermal conductivity of the lattice: Fe5Pd4O2F14, polymorph S326

The nominal charges in Fe5Pd4O2F14 are Fe +2, Pd +2, O -2 and F -1.

Thermal conductivity of the lattice of polymorph S326, from three-phonon and isotope scattering in the learned potential (phono3py, relaxation times, with the terms between branches)
| T (K) | Mean over directions (W/(m K)) | Share from coherence between branches |
| --- | --- | --- |
| 100 | 3.64 | 5% |
| 200 | 2.00 | 23% |
| 300 | 1.60 | 37% |
| 600 | 1.23 | 60% |
| 900 | 1.11 | 70% |

At 300 K, in W/(m K)
| Mean | Error bar | Along a | Along b | Along c | Mean with 30 nm grains |
| --- | --- | --- | --- | --- | --- |
| 1.6 | ±0.4 | 1.56 | 2.14 | 1.10 | 1.31 |

Sources of the error bar of S326, added in quadrature
| Source | Arithmetic | Change (W/(m K)) |
| --- | --- | --- |
| Mesh, carried on to an endless one | (1.597 − 1.393)/(∛(126/36) − 1) | 0.394 |
| Range of the constants | 1.377 − 1.393 | −0.016 |

Diffusivity κ/C and effusivity √(κC) of S326, from the mean conductivity and the harmonic heat capacity
| T (K) | κ (W/(m K)) | C (MJ/(m³ K)) | Diffusivity (mm²/s) | Effusivity (W √s/(m² K)) |
| --- | --- | --- | --- | --- |
| 100 | 3.64 | 1.28 | 2.84 | 2160 |
| 300 | 1.60 | 2.66 | 0.601 | 2060 |
| 600 | 1.23 | 3.03 | 0.405 | 1930 |

The modes of S326 at 300 K, with medians weighted by the heat carried as particles
| Median frequency (THz) | Speed (km/s) | Lifetime (ps) | Mean free path (nm) |
| --- | --- | --- | --- |
| 1.8 | 1.59 | 3.4 | 5.5 |

Anharmonicity of S326
| T (K) | Width ÷ frequency, capped at 100%, mean by heat capacity | Heat capacity in overdamped modes | Anharmonic share of the rms force |
| --- | --- | --- | --- |
| 100 | 0.8% | 0.0% | 21% |
| 300 | 2.9% | 0.0% | 26% |
| 600 | 5.9% | 0.0% | 36% |

Limits and warnings
The bar is the mean's alone, and covers the mesh and the range of the third-order constants, but those constants weren't tested against DFT for S326. It doesn't cover the harmonic supercell's size, four-phonon scattering, the shift of frequencies with temperature or defects, which may matter more.
Along the cell's longest repeat S326 conducts 1.10 W/(m K) at 300 K on the main mesh, and 0.509 on the coarser one. The main mesh is fine along that line and coarse across it, which can overstate the sound waves that run that way. So that value and the anisotropy aren't converged.
In S326 a coarser mesh changes the value at 300 K by −13%, so it isn't converged to better than that.
This is the lattice's part alone. If it is a metal, as in the DFT that relaxed it, the electrons carry heat too and scatter the phonons, and both are left out.
For these phonons DFT's structure of S326 was relaxed afresh in the learned potential, which changed it by 0.6% in volume and up to 0.33 Å in an atom's place. The phonons are those of the result, which can differ from the search's structure too.
The potential has no spins, so magnetic order, its heat capacity and its coupling to the lattice are left out.
No separate long-range electric term is added to the phonons, so the splitting of longitudinal from transverse optical modes is missing at Γ and rough near it.
The values are for a perfect crystal, and assume that the phase survives at each temperature.

Wall time and hardware
The test of anharmonicity, the third-order constants and phono3py's three runs, in the learned potential, for S326 (50 atoms in the cell): 3,442 s on one H100 and 20 CPU cores, both shared with up to five other calculations.
